# Excerpts of the magnetic runs: LiErAlPbBr9 (part 2 of 3)

These runs are our DFT code's, and start from VASP's structure. Unless another functional is named they are based on r²SCAN, with a Hubbard U where the polymorph has one.

The nominal charges in LiErAlPbBr9 are Li +1, Er +3, Al +3, Pb +2 and Br -1.

Our DFT code, high-frequency dielectric tensor by linear response in HSE06, polymorph F2, and the hybrid's share of exact exchange
  3.355    0.036    0.021
  0.036    3.026    0.128
  0.021    0.128    3.257
3 / trace = 3 / 9.638 = 0.311
Our DFT code warned that the k-mesh looks too coarse for this response.

On the structure relaxed in r2SCAN+EpsX+D4, polymorph F2 (26 atoms, P1, 32.271 Å³ an atom). The gaps are between the points of a coarse k-mesh, and so are upper limits
method and order                E (eV)        gap (eV)  net moment (μB)  moments (μB)
r2SCAN+EpsX+D4, lowest order    -99818.97078  6.009     0.0              Er +3.01,-3.01
r2SCAN+EpsX+D4, parallel spins  -99818.97061  6.005     6.0              Er +3.01,+3.01
HSE06+D4, lowest order          -99653.92366  3.993     0.0              Er +2.99,-2.99

The lowest order's own cell after that relaxation, and its moments over 0.3 μB, polymorph F2
a =   7.0318   0.0045  -0.0011  (Å; length 7.032)
b =  -2.2612   7.6332   0.0011  (Å; length 7.961)
c =  -0.6571  -1.9303  15.6288  (Å; length 15.761)
element  fractional position   moment (μB)
Er       0.2495 0.1083 0.4803  +3.01
Er       0.8197 0.2883 0.5975  -3.01

Starting structure, polymorph S12, as r²SCAN+rVV10 relaxed it
atoms  volume (Å³ an atom)
26     31.420

Our DFT code, linear response in r²SCAN+U, polymorph S12, in a first state, with U in = Er 4.0 eV, cell repeated 1×1×1
Crystal: 26 atoms, lattice volume = 816.922 Å³
The response gave no U.

Mean energy of the shell's filled levels (eV), polymorph S12, and the U at which r²SCAN+U meets HSE06: U in + (HSE06 − at U in) / (at U in + 1 − at U in)
element  measured from                       HSE06  at U in  at U in + 1  U (eV)
Er       the mean of the filled Br p levels  -4.03  -3.999   -4.572       4.05

Mean energy of the shell's filled levels (eV), polymorph S12, and the U at which r²SCAN+U meets HSE06: U in + (HSE06 − at U in) / (at U in + 1 − at U in)
element  measured from                       HSE06   at U in  at U in + 1  U (eV)
Er       the mean of the filled Br p levels  -4.031  -4.11    -4.678       3.91

U by element, polymorph S12. The U used comes from the state before the last search, as the mean over that element's sites, and the last column is how far it moves when recalculated in that search's lowest state
element  U used (eV)  from              change (eV)
Er       4.05         matched to HSE06  -0.14

Occupation-matrix control in r²SCAN+U, polymorph S12, Er with 11 electrons: 63 of 63 starts converged (its two orbital bases give 63 distinct high-spin fillings), and the lowest 10 are listed.
  
start                                                                              above lowest (eV an ion)  gap (eV)  moments (μB)
↑ z3 xz2 yz2 z(x2-y2) xyz x(x2-3y2) y(3x2-y2), ↓ xz2 yz2 z(x2-y2) xyz              0.0000                    2.94      Er +3.00,+3.00
↑ z3 xz2 yz2 z(x2-y2) xyz x(x2-3y2) y(3x2-y2), ↓ z(x2-y2) xyz x(x2-3y2) y(3x2-y2)  0.0104                    2.93      Er +3.00,+3.00
↑ z3 xz2 yz2 z(x2-y2) xyz x(x2-3y2) y(3x2-y2), ↓ xz2 z(x2-y2) xyz y(3x2-y2)        0.0246                    2.92      Er +3.01,+3.01
↑ z3 xz2 yz2 z(x2-y2) xyz x(x2-3y2) y(3x2-y2), ↓ z3 xz2 xyz y(3x2-y2)              0.0247                    2.92      Er +3.01,+3.01
↑ z3 xz2 yz2 z(x2-y2) xyz x(x2-3y2) y(3x2-y2), ↓ yz2 z(x2-y2) xyz x(x2-3y2)        0.0249                    2.92      Er +3.01,+3.01
↑ z3 xz2 yz2 z(x2-y2) xyz x(x2-3y2) y(3x2-y2), ↓ z3 yz2 xyz x(x2-3y2)              0.0250                    2.92      Er +3.01,+3.01
↑ z3 xz2 yz2 z(x2-y2) xyz x(x2-3y2) y(3x2-y2), ↓ z3 xz2 z(x2-y2) y(3x2-y2)         0.3110                    2.66      Er +3.00,+3.00
↑ x3 y3 z3 x(y2-z2) y(z2-x2) z(x2-y2) xyz, ↓ z3 x(y2-z2) y(z2-x2) z(x2-y2)         0.3111                    2.66      Er +3.00,+3.00
↑ z3 xz2 yz2 z(x2-y2) xyz x(x2-3y2) y(3x2-y2), ↓ z3 xz2 yz2 z(x2-y2)               0.3111                    2.65      Er +3.00,+3.00
↑ z3 xz2 yz2 z(x2-y2) xyz x(x2-3y2) y(3x2-y2), ↓ z3 yz2 z(x2-y2) x(x2-3y2)         0.3111                    2.66      Er +3.00,+3.00

The routes to the ground state at that U, polymorph S12. Each is named for its start, which the run is free to leave. The fillings tried have the nominal charge's count of electrons, or one within an electron of it. Where none of them beat the state that the search began with, an element's lowest filling is that state's
route                          E (eV)         gap (eV)  moments (μB)
lowest of all                  -99843.46353   2.945     Er +3.00,+3.00
each element's lowest filling  -99843.46353   2.947     Er +3.00,+3.00
Our code's search              -99842.66144   2.423     Er +3.00,+3.00
U-ramping                      not converged            none

Unlike fillings after relaxation of the cell and atoms in r²SCAN+U+D4, polymorph S12. The spin orders are calculated on filling 2
state      atoms  volume (Å³ an atom)  space group  E (eV)        gap (eV)  moments (μB)
filling 1  26     32.104               P-1          -99845.63116  2.909     Er +3.00,+3.00
filling 2  26     32.136               P-1          -99845.6347   2.909     Er +3.00,+3.00

The primitive cell to which the supercells and wavevectors below refer, and its spins, polymorph S12
a =   7.9187  -0.0260   0.0048  (Å; length 7.919)
b =  -0.0491   9.9948  -0.0110  (Å; length 9.995)
c =  -3.3708  -0.7931  10.5557  (Å; length 11.109)
element  fractional position   moment (μB)
Er       0.1665 0.3440 0.0761  +3.00
Er       0.8334 0.6561 0.9233  +3.00

Collinear spin orders in r²SCAN+U, polymorph S12, with the occupation matrices held (which in tests changed such energies by up to about a third): the lowest 14 of 18, each against parallel spins in its own supercell (rows of the matrix on the primitive cell)
supercell    spins   above parallel (meV a primitive cell)  gap (eV)
101/011/002  uddu    -0.131                                 2.93
200/010/001  uudd    -0.131                                 2.93
110/020/001  uudd    -0.131                                 2.93
101/010/002  uddu    -0.131                                 2.93
101/010/003  ududdu  -0.130                                 2.93
100/011/002  uudd    -0.129                                 2.93
100/010/001  ud      -0.128                                 2.93
100/010/003  uududd  -0.127                                 2.93
100/010/002  uudd    -0.127                                 2.93
100/030/001  ududdu  -0.127                                 2.93
100/020/001  uddu    -0.127                                 2.93
101/010/003  uududd  -0.048                                 2.91
101/010/002  uudd    -0.009                                 2.91
200/010/001  uddu    -0.008                                 2.91

The order that is called the lowest from here on, polymorph S12
ud in 100/010/001
It lies 0.003 meV a primitive cell above uddu in 101/011/002, and is taken because a near-tie goes to the earlier supercell in a fixed list, and to parallel spins.

Heisenberg fit, E = −Σ J s·s′ over pairs of unit spins within 10.25 Å, polymorph S12: 18 orders, rms energy 0.102 meV, rms miss of an order that is left out 0.001 meV
pair   distance (Å)  pairs a cell  J (meV)  error (meV)
Er–Er  4.21–4.21     1             -0.062   0.000
Er–Er  6.81–6.81     1             -0.001   0.000
Er–Er  7.24–7.24     1             -0.000   0.000
Er–Er  7.92–7.92     2             -0.001   0.000
Er–Er  9.08–9.08     1             -0.000   0.000
Er–Er  9.58–9.58     1             -0.000   0.000
Er–Er  9.99–10.00    2             -0.000   0.000

Our DFT code, HSE06, polymorph S12, the lowest order, run in supercell 100/010/002
Crystal: 52 atoms, lattice volume = 1671.047 Å³
Magnetization: 0.0000 μB (210.0000 up, 210.0000 down)
Absolute magnetization: 12.1585 μB (∫|ρ↑−ρ↓|, with the PAW one-centre terms)
E sigma→0 (E₀):  -199297.058248 eV

Our DFT code, HSE06, polymorph S12, a rival (uudd in 100/010/002), run in supercell 100/010/002
Crystal: 52 atoms, lattice volume = 1671.047 Å³
Magnetization: 0.0000 μB (210.0000 up, 210.0000 down)
Absolute magnetization: 12.1585 μB (∫|ρ↑−ρ↓|, with the PAW one-centre terms)
E sigma→0 (E₀):  -199297.058247 eV

That rival above the lowest order, polymorph S12. It is the closest among the orders that fit one supercell with the lowest, kept their moments before the hybrid and differ from it in the fitted pairs' alignments. The hybrid's difference is rounded to a hundredth of a meV
functional  meV a primitive cell
r²SCAN+U    0.001
HSE06       0.000
other orders that lie below that rival in r²SCAN+U and weren't run in HSE06: 7, the nearest within 0.001 meV of the lowest

Classical Monte Carlo on the fitted couplings, without anisotropy, polymorph S12. The order parameter m is the root of the spins' share in their strongest wavevector, and the other columns are the largest cell's. χ is from the net moment's mean square with nothing subtracted, so in a cell with a net moment it grows with the cell
T (K)    m, 576 spins  m, 1280 spins  m, 3840 spins  C (k_B a spin)  χ (μB/T a spin)  net moment / saturation  wavevector
0.00518  0.650         0.586          0.645          1.30            2.89             0.001                    0.5 0.5 0.5
0.00687  0.443         0.375          0.275          1.40            2.59             0.001                    0.5 0.5 0.4
0.00912  0.318         0.239          0.163          0.92            2.72             0.002                    0.5 0.5 0.4
0.0121   0.235         0.157          0.105          0.81            2.87             0.002                    0.5 0.417 0.8
0.0161   0.190         0.139          0.087          0.63            2.69             0.002                    0.5 0.417 0.9
0.0213   0.169         0.124          0.078          0.62            2.81             0.003                    0.438 0.417 0.7

Peaks in that Monte Carlo, polymorph S12
spins  peak of m's variance (K)  maximum of smoothed C (K)  its height (k_B a spin)
576    0.01                      0.00596                    1.12
1280   0.01                      0.00737                    1.20
3840   0.01                      0.0064                     1.40
peak of m's variance for 8 sets of couplings drawn from the fit's errors, each cooled through half as many temperatures, 576 spins (K): 0.01, 0.01, 0.01, 0.01, 0.01, 0.01, 0.01, 0.01
their standard deviation (K): 0.0
m at the lowest temperature (0.00518 K), from the smallest cell to the largest: 0.650, 0.586, 0.645
the largest cell's strongest wavevector at the 10 temperatures below the peak: 0.5 0.5 0.4 at 6; 0.5 0.5 0.5 at 3; 0.5 0.5 0.3 at 1
its highest m there: 0.645, too low to establish an order with one wavevector

The lowest order after its own relaxation in r²SCAN+U+D4, polymorph S12
state         atoms  volume (Å³ an atom)  space group  E (eV)        gap (eV)  moments (μB)
lowest order  26     32.136               P-1          -99845.63483  2.928     Er +3.00,-3.00



Our DFT code, the run with spin–orbit coupling, polymorph S12. Fully relativistic potentials give this energy a zero of its own.
  R²SCAN+U gives a shell that isn't half full too little orbital moment, in an f shell by several times, so its orbital and total
  moments here are unreliable
Magnetization: |M| = 0.0000 μB,  M = (-0.0000, +0.0000, +0.0000) μB
E sigma→0 (E₀):  -99669.575300 eV
--- Hubbard shell moments (per corrected site; Tr N in electrons; μ in μ_B) ---
  shell 0 (Er): Tr N=10.9965  μ_S=(+2.9006, -0.0003, +0.0003)  μ_L=(+1.0444, -0.0065, +0.0057)  μ=(+3.9450, -0.0068, +0.0060)
  shell 1 (Er): Tr N=10.9965  μ_S=(-2.9006, +0.0003, -0.0003)  μ_L=(-1.0444, +0.0069, -0.0055)  μ=(-3.9450, +0.0072, -0.0058)

Our DFT code, high-frequency dielectric tensor by linear response in HSE06, polymorph S12, and the hybrid's share of exact exchange
  3.228    0.022   -0.039
  0.022    3.472   -0.081
 -0.039   -0.081    3.351
3 / trace = 3 / 10.051 = 0.298
Our DFT code warned that the k-mesh looks too coarse for this response.

On the last structure of an unfinished relaxation in r2SCAN+EpsX+D4, polymorph S12 (26 atoms, P-1, 32.136 Å³ an atom). The gaps are between the points of a coarse k-mesh, and so are upper limits
method and order                E (eV)        gap (eV)  net moment (μB)  moments (μB)
r2SCAN+EpsX+D4, lowest order    -99819.92803  5.642     0.0              Er +3.01,-3.01
r2SCAN+EpsX+D4, parallel spins  -99819.92795  5.641     6.0              Er +3.01,+3.01
HSE06+D4, lowest order          -99653.78996  3.875     0.0              Er +2.99,-2.99
that relaxation stopped before moving the cell or any atom, so this isn't the hybrid's own structure

The lowest order's own cell after that relaxation, and its moments over 0.3 μB, polymorph S12
a =   7.9187  -0.0260   0.0048  (Å; length 7.919)
b =  -0.0491   9.9948  -0.0110  (Å; length 9.995)
c =  -3.3708  -0.7931  10.5557  (Å; length 11.109)
element  fractional position   moment (μB)
Er       0.1665 0.3440 0.0761  +3.01
Er       0.8334 0.6561 0.9233  -3.01

Starting structure, polymorph S13, as r²SCAN+rVV10 relaxed it
atoms  volume (Å³ an atom)
26     31.773

Our DFT code, linear response in r²SCAN+U, polymorph S13, in a first state, with U in = Er 4.0 eV, cell repeated 1×1×1
Crystal: 26 atoms, lattice volume = 826.098 Å³
The response gave no U.

Mean energy of the shell's filled levels (eV), polymorph S13, and the U at which r²SCAN+U meets HSE06: U in + (HSE06 − at U in) / (at U in + 1 − at U in)
element  measured from                       HSE06   at U in  at U in + 1  U (eV)
Er       the mean of the filled Br p levels  -3.868  -3.942   -4.5         3.87

Mean energy of the shell's filled levels (eV), polymorph S13, and the U at which r²SCAN+U meets HSE06: U in + (HSE06 − at U in) / (at U in + 1 − at U in)
element  measured from                       HSE06   at U in  at U in + 1  U (eV)
Er       the mean of the filled Br p levels  -3.868  -3.847   -4.413       3.91

U by element, polymorph S13. The U used comes from the state before the last search, as the mean over that element's sites, and the last column is how far it moves when recalculated in that search's lowest state
element  U used (eV)  from              change (eV)
Er       3.87         matched to HSE06  0.04

Occupation-matrix control in r²SCAN+U, polymorph S13, Er with 11 electrons: 63 of 63 starts converged (its two orbital bases give 63 distinct high-spin fillings), and the lowest 10 are listed.
  
start                                                                        above lowest (eV an ion)  gap (eV)  moments (μB)
↑ z3 xz2 yz2 z(x2-y2) xyz x(x2-3y2) y(3x2-y2), ↓ z3 yz2 z(x2-y2) xyz         0.0000                    3.12      Er +3.00,+3.00
↑ z3 xz2 yz2 z(x2-y2) xyz x(x2-3y2) y(3x2-y2), ↓ z3 xz2 yz2 y(3x2-y2)        0.0000                    3.12      Er +3.00,+3.00
↑ z3 xz2 yz2 z(x2-y2) xyz x(x2-3y2) y(3x2-y2), ↓ z3 xz2 yz2 x(x2-3y2)        0.0004                    3.12      Er +3.00,+3.00
↑ z3 xz2 yz2 z(x2-y2) xyz x(x2-3y2) y(3x2-y2), ↓ xz2 z(x2-y2) xyz y(3x2-y2)  0.0260                    3.09      Er +3.00,+3.01
↑ z3 xz2 yz2 z(x2-y2) xyz x(x2-3y2) y(3x2-y2), ↓ z3 xz2 xyz y(3x2-y2)        0.0260                    3.09      Er +3.00,+3.01
↑ z3 xz2 yz2 z(x2-y2) xyz x(x2-3y2) y(3x2-y2), ↓ yz2 z(x2-y2) xyz x(x2-3y2)  0.0270                    3.09      Er +3.00,+3.01
↑ z3 xz2 yz2 z(x2-y2) xyz x(x2-3y2) y(3x2-y2), ↓ z3 yz2 xyz x(x2-3y2)        0.0270                    3.09      Er +3.00,+3.01
↑ z3 xz2 yz2 z(x2-y2) xyz x(x2-3y2) y(3x2-y2), ↓ xz2 yz2 z(x2-y2) xyz        0.2052                    2.70      Er +3.00,+3.00
↑ z3 xz2 yz2 z(x2-y2) xyz x(x2-3y2) y(3x2-y2), ↓ z3 yz2 z(x2-y2) x(x2-3y2)   0.3129                    2.84      Er +2.99,+3.00
↑ x3 y3 z3 x(y2-z2) y(z2-x2) z(x2-y2) xyz, ↓ x3 z3 y(z2-x2) z(x2-y2)         0.3129                    2.84      Er +2.99,+3.00

The routes to the ground state at that U, polymorph S13. Each is named for its start, which the run is free to leave. The fillings tried have the nominal charge's count of electrons, or one within an electron of it. Where none of them beat the state that the search began with, an element's lowest filling is that state's
route                          E (eV)         gap (eV)  moments (μB)
lowest of all                  -99843.5026    3.125     Er +3.00,-3.00
each element's lowest filling  -99843.50172   3.121     Er +3.00,+3.00
Our code's search              -99843.5026    3.125     Er +3.00,-3.00
U-ramping                      not converged            none

Unlike fillings after relaxation of the cell and atoms in r²SCAN+U+D4, polymorph S13. The spin orders are calculated on filling 2
state      atoms  volume (Å³ an atom)  space group  E (eV)        gap (eV)  moments (μB)
filling 1  26     32.52                P1           -99845.64997  3.088     Er +3.00,+3.00
filling 2  26     32.52                P1           -99845.64999  3.088     Er +3.00,+3.00

The primitive cell to which the supercells and wavevectors below refer, and its spins, polymorph S13
a =   7.9192  -0.0025   0.0126  (Å; length 7.919)
b =  -0.1986  10.0742  -0.0148  (Å; length 10.076)
c =  -3.2508  -0.9040  10.5945  (Å; length 11.119)
element  fractional position   moment (μB)
Er       0.1653 0.3667 0.0899  +3.00
Er       0.8365 0.6724 0.9496  +3.00

Collinear spin orders in r²SCAN+U, polymorph S13, with the occupation matrices held (which in tests changed such energies by up to about a third): the lowest 14 of 18, each against parallel spins in its own supercell (rows of the matrix on the primitive cell)
supercell    spins   above parallel (meV a primitive cell)  gap (eV)
101/010/002  uddu    -0.191                                 3.09
200/010/001  uudd    -0.191                                 3.09
101/010/003  ududdu  -0.190                                 3.10
110/020/001  uudd    -0.189                                 3.09
101/011/002  uddu    -0.188                                 3.10
100/010/002  uudd    -0.187                                 3.11
100/010/003  uududd  -0.187                                 3.11
100/010/001  ud      -0.187                                 3.12
100/030/001  ududdu  -0.184                                 3.11
100/020/001  uddu    -0.183                                 3.12
100/011/002  uudd    -0.183                                 3.11
101/010/003  uududd  -0.069                                 3.10
110/020/001  uddu    -0.011                                 3.09
101/011/002  uudd    -0.011                                 3.09

The order that is called the lowest from here on, polymorph S13
ud in 100/010/001
It lies 0.004 meV a primitive cell above uddu in 101/010/002, and is taken because a near-tie goes to the earlier supercell in a fixed list, and to parallel spins.

Heisenberg fit, E = −Σ J s·s′ over pairs of unit spins within 10.25 Å, polymorph S13: 18 orders, rms energy 0.147 meV, rms miss of an order that is left out 0.001 meV
pair   distance (Å)  pairs a cell  J (meV)  error (meV)
Er–Er  4.17–4.17     1             -0.091   0.000
Er–Er  6.71–6.71     1             -0.001   0.000
Er–Er  7.31–7.31     1             -0.002   0.000
Er–Er  7.92–7.92     2             -0.002   0.000
Er–Er  9.18–9.18     1             -0.000   0.000
Er–Er  9.71–9.71     1             0.000    0.000
Er–Er  10.08–10.08   2             0.000    0.000

Our DFT code, HSE06, polymorph S13, the lowest order, run in supercell 100/010/002
Crystal: 52 atoms, lattice volume = 1691.058 Å³
Magnetization: 0.0000 μB (210.0000 up, 210.0000 down)
Absolute magnetization: 12.1559 μB (∫|ρ↑−ρ↓|, with the PAW one-centre terms)
E sigma→0 (E₀):  -199297.198898 eV

Our DFT code, HSE06, polymorph S13, a rival (uudd in 100/010/002), run in supercell 100/010/002
Crystal: 52 atoms, lattice volume = 1691.058 Å³
Magnetization: 0.0000 μB (210.0000 up, 210.0000 down)
Absolute magnetization: 12.1558 μB (∫|ρ↑−ρ↓|, with the PAW one-centre terms)
E sigma→0 (E₀):  -199297.198900 eV

That rival above the lowest order, polymorph S13. It is the closest among the orders that fit one supercell with the lowest, kept their moments before the hybrid and differ from it in the fitted pairs' alignments. The hybrid's difference is rounded to a hundredth of a meV
functional  meV a primitive cell
r²SCAN+U    -0.000
HSE06       -0.000
other orders that lie below that rival in r²SCAN+U and weren't run in HSE06: 5, the nearest within 0.001 meV of the lowest

Classical Monte Carlo on the fitted couplings, without anisotropy, polymorph S13. The order parameter m is the root of the spins' share in their strongest wavevector, and the other columns are the largest cell's. χ is from the net moment's mean square with nothing subtracted, so in a cell with a net moment it grows with the cell
T (K)    m, 576 spins  m, 1280 spins  m, 3840 spins  C (k_B a spin)  χ (μB/T a spin)  net moment / saturation  wavevector
0.00751  0.771         0.728          0.690          1.10            1.94             0.001                    0.5 0 0
0.00997  0.519         0.565          0.520          1.24            1.67             0.001                    0.5 0 0
0.0132   0.491         0.426          0.477          1.34            1.91             0.002                    0.5 0 0.1
0.0175   0.348         0.250          0.167          1.04            1.95             0.002                    0.5 0 0.1
0.0233   0.223         0.164          0.105          0.88            1.85             0.002                    0.5 0.083 0.4

Peaks in that Monte Carlo, polymorph S13
spins  peak of m's variance (K)  maximum of smoothed C (K)  its height (k_B a spin)
576    0.01                      0.0152                     1.31
1280   0.01                      0.0152                     1.44
3840   0.01                      0.0152                     1.30
peak of m's variance for 8 sets of couplings drawn from the fit's errors, each cooled through half as many temperatures, 576 spins (K): 0.01, 0.02, 0.01, 0.01, 0.01, 0.01, 0.01, 0.01
their standard deviation (K): 0.0
m at the lowest temperature (0.00751 K), from the smallest cell to the largest: 0.771, 0.728, 0.690
the largest cell's strongest wavevector at the 5 temperatures below the peak: 0.5 0 0 at 5
its highest m there: 0.690, too low to establish an order with one wavevector

The lowest order after its own relaxation in r²SCAN+U+D4, polymorph S13
state         atoms  volume (Å³ an atom)  space group  E (eV)        gap (eV)  moments (μB)
lowest order  26     32.52                P1           -99845.65017  3.09      Er +3.00,-3.00



Our DFT code, the run with spin–orbit coupling, polymorph S13. Fully relativistic potentials give this energy a zero of its own.
  R²SCAN+U gives a shell that isn't half full too little orbital moment, in an f shell by several times, so its orbital and total
  moments here are unreliable
Magnetization: |M| = 0.0005 μB,  M = (-0.0002, +0.0000, +0.0004) μB
E sigma→0 (E₀):  -99670.206961 eV
--- Hubbard shell moments (per corrected site; Tr N in electrons; μ in μ_B) ---
  shell 0 (Er): Tr N=10.9907  μ_S=(+2.9103, +0.0000, +0.0001)  μ_L=(+0.9771, +0.0008, -0.0021)  μ=(+3.8874, +0.0009, -0.0020)
  shell 1 (Er): Tr N=10.9960  μ_S=(-2.9055, -0.0000, +0.0000)  μ_L=(-0.9742, -0.0006, -0.0008)  μ=(-3.8797, -0.0007, -0.0008)

Our DFT code, high-frequency dielectric tensor by linear response in HSE06, polymorph S13, and the hybrid's share of exact exchange
  3.161    0.022   -0.029
  0.022    3.407   -0.025
 -0.029   -0.025    3.355
3 / trace = 3 / 9.923 = 0.302
Our DFT code warned that the k-mesh looks too coarse for this response.

On the structure relaxed in r2SCAN+EpsX+D4, polymorph S13 (26 atoms, P1, 32.148 Å³ an atom). The gaps are between the points of a coarse k-mesh, and so are upper limits
method and order                E (eV)        gap (eV)  net moment (μB)  moments (μB)
r2SCAN+EpsX+D4, lowest order    -99819.61077  5.701     0.0              Er +3.01,-3.01
r2SCAN+EpsX+D4, parallel spins  -99819.61063  5.7       6.0              Er +3.01,+3.01
HSE06+D4, lowest order          -99653.80661  4.061     0.0              Er +2.99,-2.99

The lowest order's own cell after that relaxation, and its moments over 0.3 μB, polymorph S13
a =   7.8910  -0.0025   0.0100  (Å; length 7.891)
b =  -0.1978  10.0300  -0.0245  (Å; length 10.032)
c =  -3.2427  -0.9104  10.5590  (Å; length 11.083)
element  fractional position   moment (μB)
Er       0.1674 0.3674 0.0905  +3.01
Er       0.8345 0.6725 0.9494  -3.01

Starting structure, polymorph S16, as r²SCAN+rVV10 relaxed it
atoms  volume (Å³ an atom)
26     31.947

Our DFT code, linear response in r²SCAN+U, polymorph S16, in a first state, with U in = Er 4.0 eV, cell repeated 1×1×1
Crystal: 26 atoms, lattice volume = 830.633 Å³
The response gave no U.

Mean energy of the shell's filled levels (eV), polymorph S16, and the U at which r²SCAN+U meets HSE06: U in + (HSE06 − at U in) / (at U in + 1 − at U in)
element  measured from                       HSE06   at U in  at U in + 1  U (eV)
Er       the mean of the filled Br p levels  -3.865  -3.922   -4.485       3.9

Mean energy of the shell's filled levels (eV), polymorph S16, and the U at which r²SCAN+U meets HSE06: U in + (HSE06 − at U in) / (at U in + 1 − at U in)
element  measured from                       HSE06   at U in  at U in + 1  U (eV)
Er       the mean of the filled Br p levels  -3.865  -3.86    -4.425       3.91

U by element, polymorph S16. The U used comes from the state before the last search, as the mean over that element's sites, and the last column is how far it moves when recalculated in that search's lowest state
element  U used (eV)  from              change (eV)
Er       3.9          matched to HSE06  0.01

Occupation-matrix control in r²SCAN+U, polymorph S16, Er with 11 electrons: 63 of 63 starts converged (its two orbital bases give 63 distinct high-spin fillings), and the lowest 10 are listed.
  
start                                                                         above lowest (eV an ion)  gap (eV)  moments (μB)
↑ x3 y3 z3 x(y2-z2) y(z2-x2) z(x2-y2) xyz, ↓ x3 y3 z3 x(y2-z2)                0.0000                    3.26      Er +3.00,+3.00
↑ x3 y3 z3 x(y2-z2) y(z2-x2) z(x2-y2) xyz, ↓ z3 x(y2-z2) y(z2-x2) xyz         0.0011                    3.27      Er +3.00,+3.00
↑ x3 y3 z3 x(y2-z2) y(z2-x2) z(x2-y2) xyz, ↓ y3 x(y2-z2) z(x2-y2) xyz         0.0012                    3.27      Er +3.00,+3.00
↑ z3 xz2 yz2 z(x2-y2) xyz x(x2-3y2) y(3x2-y2), ↓ z3 xz2 yz2 x(x2-3y2)         0.0054                    3.25      Er +3.00,+3.00
↑ x3 y3 z3 x(y2-z2) y(z2-x2) z(x2-y2) xyz, ↓ x3 y3 z3 y(z2-x2)                0.0117                    3.24      Er +3.00,+3.00
↑ z3 xz2 yz2 z(x2-y2) xyz x(x2-3y2) y(3x2-y2), ↓ z3 yz2 x(x2-3y2) y(3x2-y2)   0.0151                    3.24      Er +3.01,+3.00
↑ z3 xz2 yz2 z(x2-y2) xyz x(x2-3y2) y(3x2-y2), ↓ yz2 xyz x(x2-3y2) y(3x2-y2)  0.0184                    3.24      Er +3.00,+3.00
↑ z3 xz2 yz2 z(x2-y2) xyz x(x2-3y2) y(3x2-y2), ↓ xz2 xyz x(x2-3y2) y(3x2-y2)  0.0214                    3.24      Er +3.00,+3.00
↑ z3 xz2 yz2 z(x2-y2) xyz x(x2-3y2) y(3x2-y2), ↓ z3 yz2 z(x2-y2) xyz          0.0238                    3.24      Er +3.00,+3.01
↑ z3 xz2 yz2 z(x2-y2) xyz x(x2-3y2) y(3x2-y2), ↓ z3 yz2 xyz x(x2-3y2)         0.0248                    3.24      Er +3.01,+3.01

The routes to the ground state at that U, polymorph S16. Each is named for its start, which the run is free to leave. The fillings tried have the nominal charge's count of electrons, or one within an electron of it. Where none of them beat the state that the search began with, an element's lowest filling is that state's
route                          E (eV)         gap (eV)  moments (μB)
lowest of all                  -99843.46554   3.262     Er +3.00,+3.00
each element's lowest filling  -99843.46554   3.262     Er +3.00,+3.00
Our code's search              -99841.54892   1.201     Er -1.01,+3.00
U-ramping                      not converged            none

Unlike fillings after relaxation of the cell and atoms in r²SCAN+U+D4, polymorph S16. The spin orders are calculated on filling 2
state      atoms  volume (Å³ an atom)  space group  E (eV)        gap (eV)  moments (μB)
filling 1  26     32.679               P1           -99845.60288  3.237     Er +3.00,+3.00
filling 2  26     32.68                P1           -99845.6029   3.237     Er +3.00,+3.00

The primitive cell to which the supercells and wavevectors below refer, and its spins, polymorph S16
a =   7.8837   0.0108  -0.0007  (Å; length 7.884)
b =  -0.3330  10.1699  -0.0156  (Å; length 10.175)
c =  -2.7529  -0.9966  10.5991  (Å; length 10.996)
element  fractional position   moment (μB)
Er       0.1747 0.3745 0.0674  +3.00
Er       0.8355 0.6619 0.9338  +3.00

Collinear spin orders in r²SCAN+U, polymorph S16, with the occupation matrices held (which in tests changed such energies by up to about a third): the lowest 14 of 18, each against parallel spins in its own supercell (rows of the matrix on the primitive cell)
supercell    spins   above parallel (meV a primitive cell)  gap (eV)
200/010/001  uudd    -0.122                                 3.25
101/010/002  uddu    -0.122                                 3.25
101/010/003  ududdu  -0.122                                 3.24
100/010/003  uududd  -0.121                                 3.26
100/010/002  uudd    -0.120                                 3.26
110/020/001  uudd    -0.120                                 3.25
101/011/002  uddu    -0.120                                 3.25
100/010/001  ud      -0.120                                 3.26
100/030/001  ududdu  -0.118                                 3.26
100/020/001  uddu    -0.117                                 3.26
100/011/002  uudd    -0.117                                 3.25
101/010/003  uududd  -0.042                                 3.24
101/011/002  uudd    -0.004                                 3.24
110/020/001  uddu    -0.004                                 3.24

The order that is called the lowest from here on, polymorph S16
ud in 100/010/001
It lies 0.003 meV a primitive cell above uudd in 200/010/001, and is taken because a near-tie goes to the earlier supercell in a fixed list, and to parallel spins.

Heisenberg fit, E = −Σ J s·s′ over pairs of unit spins within 10.5 Å, polymorph S16: 18 orders, rms energy 0.094 meV, rms miss of an order that is left out 0.000 meV
pair   distance (Å)  pairs a cell  J (meV)  error (meV)
Er–Er  4.14–4.14     1             -0.059   0.000
Er–Er  6.44–6.44     1             0.000    0.000
Er–Er  7.54–7.54     1             -0.001   0.000
Er–Er  7.88–7.88     2             -0.001   0.000
Er–Er  9.29–9.29     1             -0.000   0.000
Er–Er  9.79–9.79     1             0.000    0.000
Er–Er  10.18–10.18   2             0.000    0.000

Our DFT code, HSE06, polymorph S16, the lowest order, run in supercell 100/010/002
Crystal: 52 atoms, lattice volume = 1699.383 Å³
Magnetization: 0.0000 μB (210.0000 up, 210.0000 down)
Absolute magnetization: 12.1551 μB (∫|ρ↑−ρ↓|, with the PAW one-centre terms)
E sigma→0 (E₀):  -199297.172181 eV

Our DFT code, HSE06, polymorph S16, a rival (uudd in 100/010/002), run in supercell 100/010/002
Crystal: 52 atoms, lattice volume = 1699.383 Å³
Magnetization: 0.0000 μB (210.0000 up, 210.0000 down)
Absolute magnetization: 12.1549 μB (∫|ρ↑−ρ↓|, with the PAW one-centre terms)
E sigma→0 (E₀):  -199297.172181 eV

That rival above the lowest order, polymorph S16. It is the closest among the orders that fit one supercell with the lowest, kept their moments before the hybrid and differ from it in the fitted pairs' alignments. The hybrid's difference is rounded to a hundredth of a meV
functional  meV a primitive cell
r²SCAN+U    -0.001
HSE06       0.000
other orders that lie below that rival in r²SCAN+U and weren't run in HSE06: 4, the nearest within 0.001 meV of the lowest

No Monte Carlo for polymorph S16, as the fit doesn't determine the couplings: the orders' rms energy is under a tenth of a meV
range of the orders' energies, a spin, over k_B (K): 0.71

The lowest order after its own relaxation in r²SCAN+U+D4, polymorph S16
state         atoms  volume (Å³ an atom)  space group  E (eV)        gap (eV)  moments (μB)
lowest order  26     32.68                P1           -99845.60302  3.24      Er +3.00,-3.00



Our DFT code, the run with spin–orbit coupling, polymorph S16. Fully relativistic potentials give this energy a zero of its own.
  R²SCAN+U gives a shell that isn't half full too little orbital moment, in an f shell by several times, so its orbital and total
  moments here are unreliable
Magnetization: |M| = 0.0002 μB,  M = (-0.0001, +0.0001, +0.0002) μB
E sigma→0 (E₀):  -99670.167241 eV
--- Hubbard shell moments (per corrected site; Tr N in electrons; μ in μ_B) ---
  shell 0 (Er): Tr N=10.9897  μ_S=(+2.9109, +0.0000, -0.0002)  μ_L=(+0.9792, +0.0008, -0.0024)  μ=(+3.8901, +0.0008, -0.0026)
  shell 1 (Er): Tr N=10.9919  μ_S=(-2.9087, +0.0001, +0.0002)  μ_L=(-0.9771, +0.0028, -0.0012)  μ=(-3.8858, +0.0029, -0.0010)

Our DFT code, high-frequency dielectric tensor by linear response in HSE06, polymorph S16, and the hybrid's share of exact exchange
  3.126    0.019   -0.032
  0.019    3.388   -0.000
 -0.032   -0.000    3.332
3 / trace = 3 / 9.846 = 0.305
Our DFT code warned that the k-mesh looks too coarse for this response.

On the structure relaxed in r2SCAN+EpsX+D4, polymorph S16 (26 atoms, P1, 32.312 Å³ an atom). The gaps are between the points of a coarse k-mesh, and so are upper limits
method and order                E (eV)        gap (eV)  net moment (μB)  moments (μB)
r2SCAN+EpsX+D4, lowest order    -99819.33774  5.947     0.0              Er +3.01,-3.01
r2SCAN+EpsX+D4, parallel spins  -99819.33768  5.946     6.0              Er +3.01,+3.01
HSE06+D4, lowest order          -99653.77843  4.2       0.0              Er +2.99,-2.99

The lowest order's own cell after that relaxation, and its moments over 0.3 μB, polymorph S16
a =   7.8532   0.0102  -0.0021  (Å; length 7.853)
b =  -0.3324  10.1371  -0.0189  (Å; length 10.143)
c =  -2.7441  -0.9967  10.5553  (Å; length 10.952)
element  fractional position   moment (μB)
Er       0.1762 0.3748 0.0672  +3.01
Er       0.8324 0.6611 0.9336  -3.01

Starting structure, polymorph S19, as r²SCAN+rVV10 relaxed it
atoms  volume (Å³ an atom)
52     31.873

Our DFT code, linear response in r²SCAN+U, polymorph S19, in a first state, with U in = Er 4.0 eV, cell repeated 1×1×1
Crystal: 52 atoms, lattice volume = 1657.375 Å³
The response gave no U.

Mean energy of the shell's filled levels (eV), polymorph S19, and the U at which r²SCAN+U meets HSE06: U in + (HSE06 − at U in) / (at U in + 1 − at U in)
element  measured from                       HSE06   at U in  at U in + 1  U (eV)
Er       the mean of the filled Br p levels  -3.857  -3.909   -4.47        3.91

